# A search for the whole electrode reaction for S1: Nb5Ag3Cl28

Its self-consistent runs, the preliminary ones and those for corrections included. Energies and band edges depend on the cutoff and k-points, and different programs and functionals share no zero
| Program | Functional | Cutoff (eV) | Cell | Å³/atom | k-points | Energy (eV) | Pressure (GPa) | Largest force (eV/Å) |
| --- | --- | --- | --- | --- | --- | --- | --- | --- |
| VASP | r2scan+rvv10 (spin) | 500 | Ag1Cl1 | 21.444 | 10 | −25.80402 |  | 0.0000 |
| VASP | r2scan+rvv10 | 600 | Ag1Cl1 | 20.829 | 8 | −25.82017 | 0.029 | 0.0000 |
| VASP | r2scan+rvv10 | 600 | Ag1Cl1 | 20.829 | 29 | −25.83056 | 0.046 | 0.0000 |
| VASP | r2scan+rvv10 (spin) | 500 | Nb6Cl30 | 30.411 | 3 | −383.22702 |  | 0.1323 |
| VASP | r2scan+rvv10 | 600 | Nb6Cl30 | 25.971 | 3 | −384.01108 | −0.011 | 0.0137 |
| VASP | r2scan+rvv10 | 600 | Nb6Cl30 | 25.932 | 3 | −384.01145 | 0.004 | 0.0036 |
| VASP | r2scan+rvv10 | 600 | Nb6Cl30 | 25.932 | 11 | −384.01186 | 0.095 | 0.0039 |
| VASP | r2scan+rvv10 (spin) | 500 | Li16Ag10 | 16.644 | 4 | −255.78472 |  | 0.0268 |
| VASP | r2scan+rvv10 | 600 | Li16Ag10 | 16.288 | 4 | −256.07213 | 0.004 | 0.0158 |
| VASP | r2scan+rvv10 (spin) | 500 | Li16Ag10 | 16.288 | 8 | −255.66949 |  | 0.0608 |
| VASP | r2scan+rvv10 | 500 | Li16Ag10 | 16.288 | 8 | −255.66948 |  | 0.0631 |
| VASP | r2scan+rvv10 | 600 | Li16Ag10 | 16.288 | 10 | −255.95654 | 0.004 | 0.0564 |
| VASP | r2scan+rvv10 (spin) | 500 | Li1Cl1 | 16.998 | 10 | −14.03082 |  | 0.0000 |
| VASP | r2scan+rvv10 | 600 | Li1Cl1 | 16.451 | 10 | −14.03993 | −0.006 | 0.0000 |
| VASP | r2scan+rvv10 | 600 | Li1Cl1 | 16.451 | 35 | −14.04104 | 0.012 | 0.0000 |
| VASP | r2scan+rvv10 (spin) | 500 | Nb1 | 18.258 | 20 | −25.89155 |  | 0.0000 |
| VASP | r2scan+rvv10 (spin) | 600 | Nb1 | 17.952 | 47 | −25.90174 | −0.086 | 0.0000 |
| VASP | r2scan+rvv10 (spin) | 600 | Nb1 | 17.952 | 47 | −25.90174 | −0.083 | 0.0000 |
| VASP | r2scan+rvv10 (spin) | 500 | Nb1 | 17.952 | 84 | −25.91662 |  | 0.0000 |
| VASP | r2scan+rvv10 | 500 | Nb1 | 17.952 | 84 | −25.91662 |  | 0.0000 |
| VASP | r2scan+rvv10 | 600 | Nb1 | 17.952 | 220 | −25.92789 | −0.417 | 0.0000 |
